# A swap for F2-1: Y12ZnSn4

Its self-consistent runs, the preliminary ones and those for corrections included. Energies and band edges depend on the cutoff and k-points, and different programs and functionals share no zero
| Program | Functional | Cutoff (eV) | Cell | Å³/atom | k-points | Energy (eV) | Pressure (GPa) | Largest force (eV/Å) |
| --- | --- | --- | --- | --- | --- | --- | --- | --- |
| Our DFT code | r2scan+rvv10 | 500 | Y24Zn2Sn8 | 29.161 | 7 | −147559.12747 | −0.089 | 0.0366 |
| Our DFT code | r2scan+rvv10 | 500 | Y24Zn2Sn8 | 29.112 | 15 | −147559.11690 | 0.002 | 0.0034 |
| Our DFT code | r2scan+rvv10 | 500 | Y24Zn2Sn8 | 29.112 | 32 | −147559.11318 | 0.004 | 0.0055 |
| Our DFT code | r2scan+rvv10 | 500 | Y48Zn4Sn16 | 29.112 | 7 | −295118.20516 | −0.005 | 0.0033 |
| Our DFT code | r2scan+rvv10 | 500 | Y48Zn4Sn16 | 29.112 | 7 | −295117.78137 | −0.000 | 0.0073 |
| Our DFT code | r2scan+rvv10 | 500 | Y48Zn4Sn16 | 29.112 | 7 | −295117.72543 | −0.006 | 0.0117 |
| Our DFT code | r2scan+rvv10 | 500 | Y24Zn2Sn8 | 29.112 | 85 | −147559.11868 | 0.012 | 0.0168 |
| Our DFT code | r2scan+rvv10 | 500 | Y24Zn2Sn8 | 29.112 | 15 | −147559.11690 |  |  |
| Our DFT code | r2scan+rvv10 | 500 | Y24Zn2Sn8 | 29.112 | 13 | −147559.11677 | 0.012 | 0.0211 |
| Our DFT code | r2scan+rvv10 | 500 | Y48Zn4Sn16 | 29.112 | 43 | −295118.21177 | −0.006 | 0.0088 |
| Our DFT code | r2scan+rvv10 | 500 | Y48Zn4Sn16 | 29.112 | 7 | −295118.23160 | 0.005 | 0.0121 |
| Our DFT code | r2scan+rvv10 | 500 | Y48Zn4Sn16 | 29.112 | 7 | −295116.90466 | 0.092 | 0.0123 |
| Our DFT code | r2scan+rvv10 | 500 | Y48Zn4Sn16 | 29.112 | 7 | −295116.10960 | −0.029 | 0.0093 |
| Our DFT code | r2scan+rvv10 | 500 | Y48Zn4Sn16 | 29.112 | 7 | −295116.17514 | −0.010 | 0.0091 |
| Our DFT code | r2scan+rvv10 | 500 | Y48Zn4Sn16 | 29.112 | 43 | −295116.90007 | 0.090 | 0.0096 |
| Our DFT code | r2scan+rvv10 | 500 | Y48Zn4Sn16 | 29.112 | 7 | −295118.19891 | −0.023 | 0.0051 |
| Our DFT code | r2scan+rvv10 | 500 | Y48Zn4Sn16 | 29.112 | 43 | −295118.20010 | −0.023 | 0.0142 |
